# A shear to the peak of the stress for S2: LiAgH2O2

Its self-consistent runs. A gap that is reported also takes in k-points off these meshes
| Program | Functional | Cutoff (eV) | Cell | Å³/atom | k-points | Energy (eV) | Band edges on its mesh (eV) | Pressure (GPa) | Largest force (eV/Å) |
| --- | --- | --- | --- | --- | --- | --- | --- | --- | --- |
| Our DFT code | r2scan+rvv10 | 500 | Li4Ag4O8H8 | 9.223 | 38 | −35909.15934 | 6.2068 8.1895 | −0.175 | 0.0009 |
| Our DFT code | r2scan+rvv10 | 500 | Li4Ag4O8H8 | 9.316 | 38 | −35909.15403 | 6.0942 8.0697 | −0.545 | 0.0011 |
| Our DFT code | r2scan+rvv10 | 500 | Li4Ag4O8H8 | 9.316 | 38 | −35909.14468 | 6.0580 8.0195 | −0.855 | 0.0012 |
| Our DFT code | r2scan+rvv10 | 500 | Li4Ag4O8H8 | 9.316 | 38 | −35909.14991 | 6.0670 8.0745 | −0.616 | 0.0013 |
| Our DFT code | r2scan+rvv10 | 500 | Li4Ag4O8H8 | 9.223 | 38 | −35909.15887 | 6.2124 8.1909 | −0.133 | 0.0011 |
| Our DFT code | r2scan+rvv10 | 500 | Li4Ag4O8H8 | 9.223 | 38 | −35909.15806 | 6.2041 8.1895 | −0.175 | 0.0019 |
| Our DFT code | r2scan+rvv10 | 500 | Li4Ag4O8H8 | 9.196 | 38 | −35909.15991 | 6.2527 8.2321 | 0.012 | 0.0009 |
| Our DFT code | r2scan+rvv10 | 500 | Li4Ag4O8H8 | 9.198 | 38 | −35909.15993 | 6.2494 8.2291 | −0.002 | 0.0004 |
| Our DFT code | r2scan+rvv10 | 500 | Li4Ag4O8H8 | 9.124 | 38 | −35909.13291 | 6.4171 8.3477 | 0.612 | 0.0020 |
| Our DFT code | r2scan+rvv10 | 500 | Li4Ag4O8H8 | 9.212 | 38 | −35909.13795 | 6.2727 8.2145 | 0.022 | 0.0014 |
| Our DFT code | r2scan+rvv10 | 500 | Li4Ag4O8H8 | 9.217 | 38 | −35909.13834 | 6.2672 8.2050 | 0.007 | 0.0017 |
| Our DFT code | r2scan+rvv10 | 500 | Li4Ag4O8H8 | 9.218 | 38 | −35909.13834 | 6.2655 8.2028 | −0.003 | 0.0018 |
| Our DFT code | r2scan+rvv10 | 500 | Li4Ag4O8H8 | 9.218 | 38 | −35909.13834 | 6.2659 8.2036 | −0.001 | 0.0020 |
| Our DFT code | r2scan+rvv10 | 500 | Li4Ag4O8H8 | 9.244 | 38 | −35909.07850 | 6.2847 8.1685 | 0.210 | 0.0010 |
| Our DFT code | r2scan+rvv10 | 500 | Li4Ag4O8H8 | 9.295 | 38 | −35909.08017 | 6.2170 8.1023 | −0.003 | 0.0009 |
| Our DFT code | r2scan+rvv10 | 500 | Li4Ag4O8H8 | 9.294 | 38 | −35909.08015 | 6.2178 8.1026 | −0.000 | 0.0005 |
| Our DFT code | r2scan+rvv10 | 500 | Li4Ag4O8H8 | 9.371 | 38 | −35908.99300 | 6.1652 8.0080 | −0.067 | 0.0011 |
| Our DFT code | r2scan+rvv10 | 500 | Li4Ag4O8H8 | 9.350 | 38 | −35908.99356 | 6.1939 8.0342 | 0.020 | 0.0015 |
| Our DFT code | r2scan+rvv10 | 500 | Li4Ag4O8H8 | 9.351 | 38 | −35908.99388 | 6.1927 8.0310 | 0.008 | 0.0016 |
| Our DFT code | r2scan+rvv10 | 500 | Li4Ag4O8H8 | 9.352 | 38 | −35908.99408 | 6.1915 8.0282 | −0.001 | 0.0013 |
| Our DFT code | r2scan+rvv10 | 500 | Li4Ag4O8H8 | 9.411 | 38 | −35908.85875 | 6.1623 7.9550 | −0.031 | 0.0013 |
| Our DFT code | r2scan+rvv10 | 500 | Li4Ag4O8H8 | 9.407 | 38 | −35908.86179 | 6.1719 7.9632 | −0.003 | 0.0020 |
| Our DFT code | r2scan+rvv10 | 500 | Li4Ag4O8H8 | 9.406 | 38 | −35908.86190 | 6.1741 7.9644 | 0.001 | 0.0008 |
| Our DFT code | r2scan+rvv10 | 500 | Li4Ag4O8H8 | 9.458 | 38 | −35908.67830 | 6.1516 7.9016 | 0.029 | 0.0012 |
| Our DFT code | r2scan+rvv10 | 500 | Li4Ag4O8H8 | 9.466 | 38 | −35908.68297 | 6.1449 7.8957 | −0.008 | 0.0015 |
| Our DFT code | r2scan+rvv10 | 500 | Li4Ag4O8H8 | 9.524 | 38 | −35908.46117 | 6.1109 7.8315 | 0.047 | 0.0087 |
| Our DFT code | r2scan+rvv10 | 500 | Li4Ag4O8H8 | 9.534 | 38 | −35908.46662 | 6.0990 7.8191 | −0.043 | 0.0061 |
| Our DFT code | r2scan+rvv10 | 500 | Li4Ag4O8H8 | 9.526 | 38 | −35908.46674 | 6.1098 7.8291 | 0.004 | 0.0092 |
| Our DFT code | r2scan+rvv10 | 500 | Li4Ag4O8H8 | 9.584 | 38 | −35908.22185 | 6.0667 7.7668 | −0.001 | 0.0081 |
| Our DFT code | r2scan+rvv10 | 500 | Li4Ag4O8H8 | 9.583 | 38 | −35908.22783 | 6.0650 7.7683 | −0.045 | 0.0111 |
| Our DFT code | r2scan+rvv10 | 500 | Li4Ag4O8H8 | 9.571 | 38 | −35908.23042 | 6.0798 7.7830 | −0.016 | 0.0058 |
| Our DFT code | r2scan+rvv10 | 500 | Li4Ag4O8H8 | 9.611 | 38 | −35908.29307 | 5.6974 7.7704 | −0.283 | 0.0049 |
| Our DFT code | r2scan+rvv10 | 500 | Li4Ag4O8H8 | 9.590 | 38 | −35908.35843 | 5.7301 7.7842 | −0.391 | 0.0087 |
| Our DFT code | r2scan+rvv10 | 500 | Li4Ag4O8H8 | 9.510 | 38 | −35908.41063 | 5.8278 7.8656 | −0.303 | 0.0067 |
| Our DFT code | r2scan+rvv10 | 500 | Li4Ag4O8H8 | 9.425 | 38 | −35908.44073 | 5.9308 7.9513 | −0.190 | 0.0047 |
| Our DFT code | r2scan+rvv10 | 500 | Li4Ag4O8H8 | 9.342 | 38 | −35908.44537 | 6.0293 8.0379 | −0.006 | 0.0033 |
| Our DFT code | r2scan+rvv10 | 500 | Li4Ag4O8H8 | 9.343 | 38 | −35908.44618 | 6.0287 8.0380 | −0.002 | 0.0038 |
| Our DFT code | r2scan+rvv10 | 500 | Li4Ag4O8H8 | 9.342 | 38 | −35908.44603 | 6.0290 8.0380 | 0.003 | 0.0055 |
| Our DFT code | r2scan+rvv10 | 500 | Li4Ag4O8H8 | 9.342 | 38 | −35908.44610 | 6.0292 8.0383 | 0.005 | 0.0054 |
| Our DFT code | r2scan+rvv10 | 500 | Li4Ag4O8H8 | 9.343 | 38 | −35908.44609 | 6.0277 8.0369 | −0.005 | 0.0040 |
| Our DFT code | r2scan+rvv10 | 500 | Li4Ag4O8H8 | 9.342 | 38 | −35908.44604 | 6.0285 8.0374 | 0.001 | 0.0030 |
| Our DFT code | r2scan+rvv10 | 500 | Li4Ag4O8H8 | 9.343 | 38 | −35908.44607 | 6.0286 8.0377 | 0.001 | 0.0014 |
| Our DFT code | r2scan+rvv10 | 500 | Li4Ag4O8H8 | 9.549 | 38 | −35908.35061 | 6.0961 7.8052 | −0.010 | 0.0034 |
| Our DFT code | r2scan+rvv10 | 500 | Li4Ag4O8H8 | 9.547 | 38 | −35908.34948 | 6.0987 7.8072 | 0.003 | 0.0021 |
| Our DFT code | r2scan+rvv10 | 500 | Li4Ag4O8H8 | 9.592 | 38 | −35908.10879 | 6.0580 7.7615 | −0.051 | 0.0056 |
| Our DFT code | r2scan+rvv10 | 500 | Li4Ag4O8H8 | 9.575 | 38 | −35908.11093 | 6.0780 7.7806 | −0.014 | 0.0053 |
| Our DFT code | r2scan+rvv10 | 500 | Li4Ag4O8H8 | 9.568 | 38 | −35908.11181 | 6.0860 7.7884 | −0.004 | 0.0039 |
